# Phonons of MgH2 in DFT: MgTiH2N

Calculated with VASP (r²SCAN+rVV10) and phonopy.

## The displacements

| Run | Atom | Displacement (Å) | Energy above the undisplaced cell (meV) | Restoring force over displacement (eV/Å²) | Electronic steps |
| --- | --- | --- | --- | --- | --- |
| 1 | H 1 | 0.0166 0.0000 0.0111 | 1.00 | 4.200 | 8 |
| 2 | Mg 65 | 0.0166 0.0000 0.0111 | 1.59 | 7.315 | 8 |
| 3 | H 1 | −0.0166 0.0000 −0.0111 | 0.96 | 4.293 | 8 |
| 4 | Mg 65 | −0.0166 0.0000 −0.0111 | 1.59 | 7.315 | 8 |

## The run that the report quotes

```
DAV:   2    -0.374075790699E+03   -0.10448E-01   -0.22462E-01   352   0.931E-01    0.910E-01
DAV:   3    -0.374052471909E+03    0.23319E-01   -0.87785E-02   328   0.557E-01    0.363E-01
DAV:   4    -0.374050540518E+03    0.19314E-02   -0.37015E-03   344   0.109E-01    0.161E-01
DAV:   5    -0.374050108505E+03    0.43201E-03   -0.36970E-04   344   0.383E-02    0.234E-02
DAV:   6    -0.374050113972E+03   -0.54666E-05   -0.50977E-05   368   0.134E-02    0.939E-03
DAV:   7    -0.374050110405E+03    0.35675E-05   -0.10756E-06   200   0.227E-03    0.276E-03
DAV:   8    -0.374050108124E+03    0.22801E-05   -0.28117E-07   168   0.102E-03
   1 F= -.37405011E+03 E0= -.37405011E+03  d E =-.124445E-15
```

```
  FREE ENERGIE OF THE ION-ELECTRON SYSTEM (eV)
  ---------------------------------------------------
  free  energy   TOTEN  =      -374.05010812 eV

  energy  without entropy=     -374.05010812  energy(sigma->0) =     -374.05010812
 POSITION                                       TOTAL-FORCE (eV/Angst)
 -----------------------------------------------------------------------------------
      3.10557     -5.82614      5.98024        -0.011601     -0.004450     -0.007586
      3.10557     -5.82614      8.97036        -0.019446     -0.012103     -0.022859
      3.10557      3.10557      5.98024        -0.002031     -0.001646      0.002517
      3.10557      3.10557      8.97036        -0.002442     -0.002046      0.000730
      7.57143      3.10557     11.96048        -0.001009     -0.001414     -0.000604
      7.57143     -5.82614      8.97036         0.000228     -0.001280      0.001147
      7.57143     -5.82614     11.96048         0.001376     -0.001664      0.001539
      7.57143      3.10557      8.97036         0.000144     -0.001383     -0.002304
      3.10557     -1.36029      5.98024        -0.002583     -0.002371      0.000358
      3.10557     -1.36029      8.97036        -0.002448     -0.001142      0.000171
      3.10557     -1.36029     11.96048        -0.003358     -0.002874     -0.001549
      3.10557     -1.36029      2.99012        -0.003081     -0.004088      0.000793
      7.57143     -1.36029      5.98024        -0.000614     -0.000511      0.000202
      7.57143     -1.36029      8.97036        -0.000964     -0.000864     -0.000705
      7.57143     -1.36029     11.96048        -0.001048     -0.002173     -0.000035
      7.57143     -1.36029     14.95059        -0.000545     -0.001667      0.000492
      3.59322      0.87264     13.45554        -0.018999      0.013034     -0.007087
      3.59322      0.87264      4.48518         0.002208     -0.004139      0.003771
      3.59322      0.87264      7.47530         0.001676     -0.001757      0.001131
      3.59322      0.87264     10.46542        -0.001368     -0.000583      0.000151
      8.05907      0.87264     13.45554         0.002716     -0.002073      0.000684
      8.05907      0.87264     16.44565         0.004539     -0.001217      0.002764
      8.05907      0.87264      7.47530         0.004846      0.000302     -0.002322
      8.05907      0.87264     10.46542         0.001447     -0.001803     -0.000448
      3.59322     -3.59322      7.47530         0.000944      0.001147     -0.002296
      3.59322     -3.59322     10.46542         0.001875      0.000922      0.001987
      3.59322      5.33850      7.47530         0.001755     -0.002015      0.000684
      3.59322      5.33850     10.46542         0.001292     -0.002176      0.000331
      8.05907      5.33850     13.45554         0.002040     -0.001382      0.000294
      8.05907     -3.59322     10.46542         0.002842     -0.002578      0.000736
      8.05907     -3.59322     13.45554         0.004963     -0.005103      0.000069
      8.05907      5.33850     10.46542         0.001576     -0.001310     -0.000507
      1.36029     -7.57143      5.98024        -0.017361     -0.010523     -0.025581
      1.36029      1.36029      2.99012        -0.007892     -0.000828     -0.007937
      1.36029      1.36029      5.98024         0.001022      0.001298      0.000779
      1.36029      1.36029      8.97036         0.001421      0.001709      0.002552
      5.82614      1.36029     11.96048         0.003599      0.001978     -0.002248
      5.82614     -7.57143      8.97036         0.004809      0.001704      0.001575
      5.82614      1.36029      5.98024         0.003696      0.002070      0.001190
      5.82614      1.36029      8.97036         0.002464      0.001933     -0.000579
      1.36029     -3.10557      5.98024         0.000378     -0.000745      0.000826
      1.36029     -3.10557      8.97036         0.000098      0.000482     -0.001508
      1.36029      5.82614      5.98024         0.001004      0.002206      0.000223
      1.36029     -3.10557      2.99012         0.000869      0.000967      0.000403
      5.82614     -3.10557      5.98024         0.002493      0.002476     -0.000653
      5.82614     -3.10557      8.97036         0.002848      0.002828      0.000232
      5.82614     -3.10557     11.96048         0.002917      0.001680      0.000528
      5.82614      5.82614      8.97036         0.002409      0.001176      0.000009
      0.87264     -5.33850      7.47530        -0.023246      0.017506     -0.007279
      0.87264      3.59322      4.48518        -0.004844      0.002787     -0.000140
      0.87264      3.59322      7.47530        -0.001795      0.001597      0.000827
      0.87264     -5.33850      4.48518        -0.001260     -0.000818      0.003539
      5.33850     -5.33850      7.47530         0.001304      0.003587     -0.002596
      5.33850     -5.33850     10.46542         0.001109      0.002126      0.002460
      5.33850      3.59322      7.47530        -0.000739      0.001272      0.000368
      5.33850      3.59322     10.46542        -0.001998      0.001549     -0.000765
      0.87264     -0.87264      7.47530        -0.001709      0.001339      0.000368
      0.87264     -0.87264     10.46542        -0.001597      0.004264      0.001664
      0.87264     -0.87264      1.49506        -0.002545      0.004518     -0.002623
      0.87264     -0.87264      4.48518        -0.002176      0.001161      0.000028
      5.33850     -0.87264      7.47530        -0.001418      0.001969     -0.000024
      5.33850     -0.87264     10.46542        -0.001879      0.002038     -0.000826
      5.33850     -0.87264     13.45554         0.001524     -0.001767     -0.000240
      5.33850     -0.87264      4.48518        -0.000630      0.000790      0.000430
      2.21631     -6.69879      7.46417         0.103350     -0.011930      0.108611
      2.23293      2.23293      4.48518         0.009718      0.003751     -0.020821
      2.23293      2.23293      7.47530         0.000907      0.001044     -0.002795
      2.23293      2.23293     10.46542         0.009911      0.003643     -0.021121
      6.69879      2.23293     13.45554        -0.005394      0.000443      0.000096
      6.69879     -6.69879     10.46542        -0.005238      0.000728     -0.003468
      6.69879      2.23293      7.47530        -0.005469      0.000484      0.000121
      6.69879      2.23293     10.46542        -0.000712     -0.001114      0.003288
      2.23293     -2.23293      7.47530         0.003197      0.000457      0.000116
      2.23293     -2.23293     10.46542         0.003554     -0.002456      0.001285
      2.23293      6.69879      7.47530         0.003210      0.000471      0.000101
      2.23293     -2.23293      4.48518         0.001712      0.002070     -0.001465
      6.69879     -2.23293      7.47530        -0.001437     -0.001769      0.000210
      6.69879     -2.23293     10.46542        -0.001611     -0.000285      0.000090
      6.69879     -2.23293     13.45554        -0.003687      0.002744     -0.000376
      6.69879      6.69879     10.46542        -0.001599     -0.000294      0.000070
      4.46586     -0.00000     11.96048        -0.001241      0.003525      0.009152
      4.46586      0.00000      2.99012        -0.006850      0.009094     -0.006230
      4.46586      0.00000      5.98024        -0.001574      0.000730     -0.002692
      4.46586      0.00000      8.97036         0.000132     -0.000974     -0.000507
      0.00000      0.00000      5.98024         0.000020      0.000858     -0.000336
      0.00000     -0.00000      8.97036        -0.001445     -0.000614     -0.002891
      0.00000      0.00000      0.00000        -0.009194     -0.011561     -0.002868
      0.00000      0.00000      2.99012         0.001122     -0.001220      0.005750
      4.46586     -4.46586      5.98024         0.001049     -0.001200      0.005673
      4.46586     -4.46586      8.97036        -0.009214     -0.011440     -0.002693
      4.46586      4.46586      5.98024        -0.001458     -0.000602     -0.002901
      4.46586      4.46586      8.97036         0.000013      0.000862     -0.000329
      0.00000      4.46586      5.98024         0.000152     -0.000974     -0.000528
      0.00000     -4.46586      2.99012        -0.001578      0.000757     -0.002728
      0.00000     -4.46586      5.98024        -0.006960      0.009330     -0.006206
      0.00000      4.46586      2.99012        -0.001191      0.003518      0.009142
 -----------------------------------------------------------------------------------
    total drift:                                0.000058     -0.000367     -0.000008
```

## Frequencies at the wave vectors that the supercell holds, in THz

(0.000, 0.500, 0.500): 3.34 3.34 4.84 4.84 8.52 8.52 17.76 17.76 22.65 22.65 29.98 29.98 31.51 31.51 37.37 37.37 45.03 45.03

(−0.250, 0.250, 0.250): 3.89 5.51 6.11 7.90 8.61 9.30 14.61 18.38 19.15 21.91 31.63 32.17 32.84 34.97 37.24 39.42 43.35 44.80

(0.500, 0.500, 0.500): 4.57 4.57 7.23 7.23 11.31 11.31 17.13 17.13 19.06 19.06 33.30 33.30 35.02 35.02 37.16 37.16 44.19 44.19

(0.000, 0.000, 0.500): 4.70 4.70 6.06 6.06 7.01 7.01 15.29 15.29 24.15 24.15 28.89 28.89 33.16 33.16 38.32 38.32 45.07 45.07

(0.500, 0.500, 0.000): 5.12 5.12 6.17 6.17 11.76 11.76 17.86 17.86 18.62 18.62 31.85 31.85 34.39 34.39 39.59 39.59 43.27 43.27

(0.500, 0.000, 0.000): 5.32 5.32 6.58 6.58 11.03 11.03 18.81 18.81 19.15 19.15 34.02 34.02 36.70 36.70 37.25 37.25 43.08 43.08

Further known sources of error: the phonons' missing dipole–dipole term.
